# Local structure and the atoms' vibrations: TiMn2Se4O2, polymorph S15

The nominal charges in TiMn2Se4O2 are Ti +4, Mn +4, Se -2 and O -2.

Local structure and the atoms' vibrations of polymorph S15: near contacts, from the learned potential's harmonic phonons
| Pair | Contacts in the primitive cell | Mean length (Å) | Static variance (Å²) | Thermal σ² at 20 K (Å²) | At 300 K | Range of lengths (Å) | Range of σ² at 300 K |
| --- | --- | --- | --- | --- | --- | --- | --- |
| Ti–O | 8 | 1.914 | 0.0111 | 0.0027 | 0.0037 | 1.740 to 2.054 | 0.0020 to 0.0056 |
| Mn–O | 4 | 2.124 | 0.0029 | 0.0040 | 0.0075 | 2.072 to 2.214 | 0.0058 to 0.0119 |
| Ti–Se | 2 | 2.522 | 0.0015 | 0.0022 | 0.0044 | 2.483 to 2.561 | 0.0039 to 0.0048 |
| Mn–Se | 17 | 2.672 | 0.0029 | 0.0032 | 0.0100 | 2.598 to 2.741 | 0.0071 to 0.0158 |
| Se–Se | 5 | 2.526 | 0.0106 | 0.0031 | 0.0136 | 2.408 to 2.686 | 0.0053 to 0.0256 |

The atoms' vibrations in S15, where β is the reduced partition function ratio for a nominal isotope one unit heavier than the element's mean mass
| Element | Kinetic energy at 300 K (meV) | Mean force constant (N/m) | 1000 ln β per mass unit at 300 K | At 600 K |
| --- | --- | --- | --- | --- |
| O | 53.21 | 208 | 32.83 | 9.01 |
| Ti | 47.78 | 379 | 7.12 | 1.92 |
| Mn | 40.70 | 85 | 1.33 | 0.34 |
| Se | 40.34 | 99 | 0.75 | 0.19 |

Limits and warnings
The motion is harmonic, so the peaks are symmetric. These values have no error bar of their own.
The potential has no spins, so magnetic order, its heat capacity and its coupling to the lattice are left out.
In S15 47% of the rms force at 600 K isn't harmonic, so its values at that temperature and above are rough.
No separate long-range electric term is added to the phonons, so the splitting of longitudinal from transverse optical modes is missing at Γ and rough near it.

Wall time and hardware
The phonons, the pair distributions and the neutron spectra together, in the learned potential, for S15 (18 atoms in the cell): 22 s on one H100 and 20 CPU cores, both shared with up to five other calculations.
